# Carrier masses: Ba5Mg4Br18, polymorph S5

The nominal charges in Ba5Mg4Br18 are Ba +2, Mg +2 and Br -1.

Band edges (VASP, r²SCAN without spin–orbit coupling; interpolated by BoltzTraP2)
| State | Share that it stands for at 300 K | k-points | Valence top (eV) | Conduction bottom (eV) | Gap (eV) | Fit's miss at held-out points (meV) |
| --- | --- | --- | --- | --- | --- | --- |
| S5 | 1.00 | 53 | 0.594 | 5.289 | 4.695 | 1.9 |

Effective masses at 300 K and a net doping of 10¹⁷ per cm³, in mₑ (BoltzTraP2; the conductivity mass is the harmonic mean of three perpendicular axes; k and [u v w], a lattice direction within 8°, refer to the cell that was run, which may be oblique and unlike the conventional one, and directions in round brackets are Cartesian in its frame; ± is the largest change with a tenth of the k-points left out)
| State | Carriers | Edge's character in the run that relaxed the cell | Edge at k | Valleys there, with spin | Band's width (eV) | Conductivity mass | Lightest | Heaviest | Density-of-states mass |
| --- | --- | --- | --- | --- | --- | --- | --- | --- | --- |
| S5 | holes | Br p 98% | (0, 0, 0.5) | 2 | 0.20 | 2.83 ± 0.04 | 0.96 along [1 0 0] | over 30 along [0 0 1] | 3.2 |
| S5 | electrons | Br s 43%, Mg s 26%, Br p 11% | (0, 0, 0) | 2 | 0.31 | 0.690 ± 0.011 | 0.43 along [0 1 0] | 6.9 along [0 0 1] | 0.62 |

The undoped crystal, with the gap for atoms at rest widened by 1.93 eV, as the dielectric-dependent hybrid of r²SCAN widens it
| State | T (K) | Gap (eV) | N_c (per cm³) | N_v (per cm³) | Carriers of each kind (per cm³) |
| --- | --- | --- | --- | --- | --- |
| S5 | 300 | 6.63 | 1.2×10¹⁹ | 1.4×10²⁰ | 8.7×10⁻³⁷ |
| S5 | 600 | 6.63 | 3.9×10¹⁹ | 3.6×10²⁰ | 1.7×10⁻⁸ |
| S5 | 900 | 6.63 | 9.0×10¹⁹ | 6.8×10²⁰ | 68 |

The doped crystal at 300 K with one time between collisions (none for a conductivity mass over 3, and no Hall factor across an axis with such a mass)
| State | Carriers | Hall factor at 10¹⁷, for a field along the lightest, middle and heaviest axes |
| --- | --- | --- |
| S5 | electrons | none, none, 1.02 |

No mobility from the Boltzmann equation
For holes and electrons: It would need the static permittivity and the elastic constants of this cell from DFT.

Wall time and hardware
VASP, r²SCAN, the density and the bands at 53 k-points, with their fit; 54 atoms; 4126 s on 60 CPUs (AMD EPYC)
BoltzTraP2, four fits of the bands with their transport sums; 54 atoms; 29 s on 4 CPUs (Intel Xeon)
BoltzTraP2, one fit with the sums for the Hall factor; 54 atoms; 13 s on 16 CPUs (Intel Xeon)
